# Searches of neighbouring compositions: Rb9Ca5Sn4H27

DFT here is VASP in r²SCAN+rVV10. “The potential” is a learned interatomic potential.

Rb2CaSnH6, as DFT relaxed it:
P1; a 7.894, b 7.897, c 13.364, α 94.6, β 95.9, γ 111.2
Rb 0.248 0.831 0.117
Rb 0.032 0.828 0.631
Rb 0.447 0.749 0.381
Rb 0.452 0.536 0.883
Rb 0.754 0.338 0.112
Rb 0.523 0.322 0.625
Rb 0.958 0.269 0.368
Rb 0.944 0.025 0.886
Ca 0.250 0.346 0.115
Ca 0.437 0.040 0.884
Ca 0.748 0.843 0.121
Ca 0.936 0.534 0.872
Sn 0.526 0.849 0.669
Sn 0.911 0.747 0.346
Sn 0.038 0.326 0.651
Sn 0.437 0.235 0.326
H 0.714 0.913 0.599
H 0.608 0.933 0.991
H 0.858 0.682 0.009
H 0.276 0.009 0.331
H 0.399 0.930 0.576
H 0.498 0.591 0.107
H 0.185 0.795 0.892
H 0.343 0.335 0.423
H 0.422 0.625 0.600
H 0.145 0.497 0.224
H 0.278 0.148 0.779
H 0.077 0.684 0.419
H 0.870 0.258 0.738
H 0.099 0.419 0.981
H 0.358 0.178 0.015
H 0.738 0.613 0.417
H 0.899 0.431 0.583
H 0.005 0.090 0.122
H 0.684 0.298 0.892
H 0.954 0.943 0.436
H 0.144 0.536 0.739
H 0.640 0.993 0.232
H 0.772 0.647 0.768
H 0.601 0.211 0.419
Rb has 7 to 10 H at 2.78–3.48 Å; Ca has 5 or 7 H at 2.21–2.56 Å; Sn has 3 H at 1.77–1.82 Å.

The relaxation of Rb2CaSnH6 on the coarser k-mesh, printed by the script:
step   energy/eV  volume/Å³  force/(eV/Å)  pressure/GPa  cycles
   1   -364.2149    761.239        0.2176         0.255      18
   2  -364.20965    776.563        0.2255        -0.056      24
   3  -364.23141    766.362        0.0353        -0.053      26

VASP's OSZICAR for Rb2CaSnH6, on the final 3×3×2 k-mesh:
       N       E                     dE             d eps       ncg     rms          rms(c)
DAV:   1    -0.364158040557E+03   -0.36416E+03   -0.11608E+01  5272   0.200E+01    0.153E+02
DAV:   2    -0.364285403724E+03   -0.12736E+00   -0.29882E+00  5760   0.158E+01    0.994E+01
DAV:   3    -0.364213864981E+03    0.71539E-01   -0.64901E-01  5720   0.102E+01    0.187E+01
DAV:   4    -0.364229537439E+03   -0.15672E-01   -0.31781E-01  5760   0.276E+00    0.123E+01
DAV:   5    -0.364246110884E+03   -0.16573E-01   -0.12846E-01  5760   0.243E+00    0.206E+01
DAV:   6    -0.364251372226E+03   -0.52613E-02   -0.58389E-02  5760   0.132E+00    0.245E+01
DAV:   7    -0.364254192395E+03   -0.28202E-02   -0.29877E-02  5760   0.114E+00    0.258E+01
DAV:   8    -0.364273026136E+03   -0.18834E-01   -0.39731E-02  5648   0.115E+00    0.348E+01
DAV:   9    -0.364235810893E+03    0.37215E-01   -0.81172E-02  5256   0.182E+00    0.129E+01
DAV:  10    -0.364236798304E+03   -0.98741E-03   -0.14942E-02  5576   0.870E-01    0.112E+01
DAV:  11    -0.364237345883E+03   -0.54758E-03   -0.59970E-03  5752   0.548E-01    0.881E+00
DAV:  12    -0.364237557902E+03   -0.21202E-03   -0.31633E-03  5760   0.282E-01    0.719E+00
DAV:  13    -0.364237708533E+03   -0.15063E-03   -0.15751E-03  5400   0.215E-01    0.647E+00
DAV:  14    -0.364237395131E+03    0.31340E-03   -0.23768E-03  5712   0.198E-01    0.331E+00
DAV:  15    -0.364237375215E+03    0.19916E-04   -0.18735E-03  4728   0.206E-01    0.153E+00
DAV:  16    -0.364237486044E+03   -0.11083E-03   -0.12567E-03  4296   0.145E-01    0.798E-01
DAV:  17    -0.364237571158E+03   -0.85113E-04   -0.89403E-04  3864   0.144E-01    0.116E-01
DAV:  18    -0.364237627640E+03   -0.56482E-04   -0.55637E-04  3480   0.106E-01    0.220E-01
DAV:  19    -0.364237655167E+03   -0.27527E-04   -0.32432E-04  2904   0.969E-02    0.350E-01
DAV:  20    -0.364237659944E+03   -0.47769E-05   -0.15786E-04  2696   0.741E-02    0.322E-01
DAV:  21    -0.364237660599E+03   -0.65498E-06   -0.72709E-05  2640   0.623E-02
   1 F= -.36423766E+03 E0= -.36423766E+03  d E =-.241966E-34

Rb4Ca3Sn2H14, as DFT relaxed it:
P1; a 6.084, b 7.248, c 21.859, α 80.7, β 84.9, γ 87.5
Rb 0.648 0.601 0.526
Rb 0.578 0.464 0.765
Rb 0.159 0.928 0.809
Rb 0.578 0.153 0.981
Rb 0.148 0.601 0.026
Rb 0.078 0.463 0.265
Rb 0.659 0.927 0.309
Rb 0.079 0.151 0.481
Ca 0.121 0.777 0.642
Ca 0.615 0.033 0.645
Ca 0.108 0.289 0.648
Ca 0.621 0.777 0.142
Ca 0.115 0.032 0.145
Ca 0.608 0.288 0.148
Sn 0.672 0.658 0.910
Sn 0.053 0.412 0.876
Sn 0.171 0.657 0.410
Sn 0.554 0.412 0.376
H 0.669 0.790 0.832
H 0.280 0.925 0.936
H 0.053 0.296 0.956
H 0.419 0.788 0.694
H 0.195 0.002 0.940
H 0.845 0.828 0.932
H 0.835 0.867 0.584
H 0.867 0.239 0.860
H 0.989 0.518 0.702
H 0.938 0.008 0.694
H 0.811 0.278 0.595
H 0.395 0.200 0.705
H 0.292 0.058 0.595
H 0.238 0.547 0.588
H 0.171 0.788 0.332
H 0.782 0.925 0.436
H 0.552 0.295 0.456
H 0.919 0.787 0.194
H 0.694 0.000 0.440
H 0.343 0.828 0.432
H 0.335 0.867 0.084
H 0.369 0.239 0.360
H 0.490 0.518 0.202
H 0.439 0.008 0.194
H 0.311 0.278 0.095
H 0.896 0.199 0.205
H 0.793 0.058 0.095
H 0.738 0.546 0.088
Rb has 5 to 9 H at 2.74–3.39 Å; Ca has 6 H at 2.24–2.37 Å; Sn has 2 H at 1.80–1.82 Å; H–H contacts of 0.75–0.76 Å.

The relaxation of Rb4Ca3Sn2H14 on the coarser k-mesh, printed by the script:
step   energy/eV  volume/Å³  force/(eV/Å)  pressure/GPa  cycles
   1  -404.63345     941.41        0.1707         0.215      17
   2  -404.63082    960.348          0.18        -0.066      32
   3  -404.64535     948.75        0.4193        -0.078       5
   4  -404.64091    953.413         0.181        -0.248      25
   5  -404.65479    948.377        0.0625         -0.06       5
   6  -404.65276     945.03        0.1257          0.04       5
   7  -404.65464    948.377        0.0631        -0.056      26
   8  -404.64158    930.279        0.0622         0.212      34
   9  -404.63657      947.5        0.8097        -0.123      44
  10  -404.65726    946.631        0.0778        -0.063      23
  11  -404.66107    944.672         0.131         0.019      19
  12  -404.66163    946.931        0.0315        -0.028      24

VASP's OSZICAR for Rb4Ca3Sn2H14, on the final 4×3×1 k-mesh:
       N       E                     dE             d eps       ncg     rms          rms(c)
DAV:   1    -0.404587024415E+03   -0.40459E+03   -0.12698E+01  3950   0.168E+01    0.151E+02
DAV:   2    -0.404741259357E+03   -0.15423E+00   -0.32481E+00  4480   0.101E+01    0.963E+01
DAV:   3    -0.404629753203E+03    0.11151E+00   -0.62198E-01  4390   0.533E+00    0.124E+01
DAV:   4    -0.404645506078E+03   -0.15753E-01   -0.25878E-01  4480   0.231E+00    0.140E+01
DAV:   5    -0.404649666126E+03   -0.41600E-02   -0.83238E-02  4480   0.227E+00    0.112E+01
DAV:   6    -0.404643159026E+03    0.65071E-02   -0.24525E-02  4480   0.109E+00    0.575E-01
DAV:   7    -0.404642177813E+03    0.98121E-03   -0.10147E-02  4480   0.691E-01    0.336E-01
DAV:   8    -0.404642214703E+03   -0.36890E-04   -0.42773E-03  4480   0.475E-01    0.140E-01
DAV:   9    -0.404641507688E+03    0.70701E-03   -0.27865E-03  4480   0.404E-01    0.138E+00
DAV:  10    -0.404641502799E+03    0.48886E-05   -0.18416E-03  4470   0.246E-01    0.339E-01
DAV:  11    -0.404641549159E+03   -0.46360E-04   -0.69124E-04  4480   0.222E-01    0.108E-01
DAV:  12    -0.404641581135E+03   -0.31975E-04   -0.37518E-04  4420   0.138E-01    0.264E-01
DAV:  13    -0.404641586141E+03   -0.50066E-05   -0.17902E-04  3630   0.124E-01    0.192E-01
DAV:  14    -0.404641599785E+03   -0.13643E-04   -0.87905E-05  3060   0.790E-02
   1 F= -.40464160E+03 E0= -.40464160E+03  d E =-.167719E-34

H, as DFT relaxed it:
I4/mmm; a 3.337, b 3.337, c 4.481, α 90.0, β 90.0, γ 90.0
H 4e 0.000 0.000 0.917
H–H contacts of 0.74 Å.

The relaxation of H on the coarser k-mesh, printed by the script:
step  energy/eV  volume/Å³  force/(eV/Å)  pressure/GPa  cycles
   1   -6.82535      23.56        0.0418        -0.071       6
   2   -6.82517     23.091        0.0496        -0.036       6
   3   -6.82555     24.623        0.0082        -0.163       8
   4   -6.82559     25.058        0.0033        -0.183      10
   5   -6.82563     25.383        0.0002        -0.197       8
   6   -6.82574     25.602        0.0082        -0.185       7
   7   -6.82579     25.501             0          -0.2       7
   8   -6.82585     25.142        0.0129        -0.216       7
   9   -6.82586     24.956        0.0004         -0.19       6

VASP's OSZICAR for H, on the final 12×12×14 k-mesh:
       N       E                     dE             d eps       ncg     rms          rms(c)
DAV:   1    -0.682567062122E+01   -0.68257E+01   -0.37428E-02 14716   0.824E-01    0.790E-02
DAV:   2    -0.682577607924E+01   -0.10546E-03   -0.33707E-04 18918   0.681E-02    0.543E-02
DAV:   3    -0.682588349948E+01   -0.10742E-03   -0.19390E-04 15118   0.629E-02    0.107E-02
DAV:   4    -0.682587500511E+01    0.84944E-05   -0.16418E-05 15070   0.179E-02    0.649E-03
DAV:   5    -0.682587942151E+01   -0.44164E-05   -0.47685E-06 16522   0.105E-02    0.102E-03
DAV:   6    -0.682587900385E+01    0.41766E-06   -0.10377E-07 16858   0.145E-03
   1 F= -.68258790E+01 E0= -.68258790E+01  d E =-.757493E-16

The lowest states of the two searches for Rb2CaSnH6, in the potential:
group  atoms  Å³/atom  meV/atom
P1        40    19.03       0.0
P21       20    18.97       1.8
P21       20    18.97       1.8
Cc        20    18.98       1.8
P1        40    19.00       1.8
P1        40    19.00       1.8
P1        40    19.09       2.9
P1        40    19.14       3.0
P1        40    19.13       3.1
P1        40    18.97       3.7
P1        40    18.97       3.9
P1        40    19.14       3.9

The lowest of them:
P1; a 7.882, b 7.886, c 13.316, α 94.6, β 96.0, γ 111.2
Rb 0.248 0.833 0.118
Rb 0.030 0.828 0.631
Rb 0.444 0.748 0.380
Rb 0.451 0.536 0.883
Rb 0.754 0.338 0.113
Rb 0.521 0.321 0.626
Rb 0.958 0.267 0.367
Rb 0.944 0.024 0.886
Ca 0.250 0.346 0.115
Ca 0.437 0.040 0.885
Ca 0.747 0.843 0.121
Ca 0.937 0.534 0.873
Sn 0.523 0.849 0.667
Sn 0.909 0.748 0.346
Sn 0.034 0.327 0.649
Sn 0.435 0.238 0.327
H 0.713 0.913 0.600
H 0.610 0.930 0.988
H 0.861 0.681 0.012
H 0.284 0.010 0.334
H 0.397 0.929 0.574
H 0.498 0.590 0.106
H 0.187 0.793 0.893
H 0.342 0.334 0.425
H 0.423 0.625 0.601
H 0.144 0.497 0.224
H 0.277 0.147 0.778
H 0.074 0.681 0.415
H 0.870 0.257 0.737
H 0.100 0.414 0.979
H 0.361 0.176 0.018
H 0.736 0.617 0.416
H 0.894 0.434 0.585
H 0.005 0.089 0.122
H 0.684 0.297 0.893
H 0.958 0.945 0.435
H 0.145 0.534 0.738
H 0.640 0.994 0.232
H 0.773 0.647 0.769
H 0.608 0.224 0.417
Rb has 7 to 10 H at 2.77–3.47 Å; Ca has 5 or 7 H at 2.21–2.58 Å; Sn has 3 H at 1.76–1.80 Å.

The lowest states of the two searches for Rb5Ca3Sn2H15, in the potential:
group  atoms  Å³/atom  meV/atom
P1        50    18.72       0.0
P21       50    18.76       0.1
P1        50    19.27       0.3
P1        50    19.11       0.4
P1        50    18.99       0.5
P1        50    19.18       0.5
P1        50    19.32       1.0
P1        50    19.12       1.0
P1        50    19.25       1.2
P1        50    19.26       1.4
P1        50    19.04       1.7
P1        50    19.25       1.8

The lowest of them:
P1; a 6.372, b 6.559, c 22.487, α 89.6, β 84.8, γ 90.0
Rb 0.169 0.230 0.056
Rb 0.939 0.923 0.797
Rb 0.007 0.901 0.604
Rb 0.071 0.904 0.406
Rb 0.118 0.886 0.208
Rb 0.412 0.732 0.946
Rb 0.467 0.357 0.807
Rb 0.509 0.398 0.605
Rb 0.572 0.405 0.406
Rb 0.639 0.438 0.210
Ca 0.473 0.893 0.706
Ca 0.540 0.902 0.506
Ca 0.601 0.910 0.308
Ca 0.979 0.401 0.703
Ca 0.040 0.402 0.505
Ca 0.105 0.404 0.306
Sn 0.713 0.194 0.960
Sn 0.626 0.981 0.124
Sn 0.961 0.476 0.884
Sn 0.910 0.725 0.053
H 0.231 0.024 0.879
H 0.226 0.152 0.703
H 0.289 0.152 0.506
H 0.355 0.155 0.308
H 0.425 0.563 0.103
H 0.463 0.311 0.949
H 0.220 0.649 0.702
H 0.290 0.652 0.506
H 0.353 0.663 0.308
H 0.833 0.146 0.142
H 0.676 0.029 0.899
H 0.431 0.907 0.804
H 0.511 0.898 0.605
H 0.572 0.907 0.407
H 0.647 0.868 0.202
H 0.743 0.626 0.866
H 0.727 0.644 0.706
H 0.790 0.652 0.505
H 0.850 0.660 0.308
H 0.906 0.522 0.106
H 0.148 0.062 0.902
H 0.729 0.149 0.704
H 0.790 0.152 0.506
H 0.852 0.153 0.306
H 0.337 0.531 0.126
H 0.700 0.612 0.019
H 0.940 0.351 0.810
H 0.005 0.401 0.605
H 0.072 0.402 0.406
H 0.145 0.423 0.208
Rb has 5 to 12 H at 2.69–3.53 Å; Ca has 6 H at 2.19–2.41 Å; Sn has 2 H at 1.77–1.90 Å; H–H contacts of 0.75 Å.

The lowest states of the two searches for Rb6Ca3Sn2H16, in the potential:
group  atoms  Å³/atom  meV/atom
P1        54    19.75       0.0
P1        54    20.01       0.5
P1        54    19.68       1.1
P1        54    19.69       1.6
P1        54    20.03       2.9
P1        54    20.11       3.6
P1        54    19.83       4.1
P1        54    19.91       4.3
P1        54    19.98       4.9
P1        54    19.98       5.0
P1        54    19.92       6.7
P1        54    19.74       7.0

The lowest of them:
P1; a 4.547, b 9.035, c 26.417, α 99.8, β 94.0, γ 90.3
Rb 0.547 0.061 0.439
Rb 0.286 0.397 0.760
Rb 0.408 0.895 0.104
Rb 0.480 0.980 0.276
Rb 0.329 0.838 0.925
Rb 0.553 0.566 0.449
Rb 0.100 0.317 0.560
Rb 0.238 0.871 0.715
Rb 0.409 0.394 0.104
Rb 0.480 0.480 0.276
Rb 0.346 0.270 0.933
Rb 0.096 0.925 0.556
Ca 0.875 0.100 0.020
Ca 0.016 0.275 0.363
Ca 0.944 0.188 0.191
Ca 0.872 0.603 0.017
Ca 0.015 0.771 0.362
Ca 0.944 0.687 0.189
Sn 0.834 0.501 0.868
Sn 0.721 0.183 0.665
Sn 0.782 0.743 0.808
Sn 0.646 0.650 0.608
H 0.587 0.112 0.545
H 0.805 0.625 0.929
H 0.015 0.022 0.361
H 0.390 0.707 0.797
H 0.829 0.608 0.750
H 0.588 0.481 0.562
H 0.515 0.273 0.361
H 0.798 0.988 0.649
H 0.944 0.937 0.189
H 0.980 0.230 0.277
H 0.780 0.168 0.733
H 0.052 0.318 0.451
H 0.444 0.187 0.191
H 0.375 0.103 0.021
H 0.909 0.151 0.105
H 0.878 0.852 0.023
H 0.576 0.749 0.555
H 0.838 0.056 0.935
H 0.015 0.522 0.361
H 0.219 0.111 0.816
H 0.229 0.525 0.878
H 0.337 0.140 0.668
H 0.514 0.771 0.360
H 0.030 0.646 0.594
H 0.944 0.438 0.190
H 0.979 0.730 0.276
H 0.383 0.119 0.816
H 0.050 0.814 0.449
H 0.443 0.687 0.189
H 0.370 0.596 0.013
H 0.907 0.639 0.103
H 0.872 0.352 0.015
Rb has 6 to 12 H at 2.66–3.45 Å; Ca has 6 H at 2.22–2.36 Å; Sn has 2 or 3 H at 1.78–1.84 Å; H–H contacts of 0.75 Å.

The lowest states of the two searches for Rb4Ca3Sn2H14, in the potential:
group  atoms  Å³/atom  meV/atom
P1        46    20.46       0.0
P1        46    20.54       0.9
P1        46    20.48       1.5
P1        23    20.48       3.0
P1        23    20.64       3.0
P1        46    20.59       5.6
P1        46    18.96       8.0
P1        46    19.04       8.0
P1        46    18.94       8.1
P1        46    18.94       8.5
P1        46    19.17       8.7
P1        46    18.99       9.0

The lowest of them:
P1; a 6.050, b 7.222, c 21.908, α 98.9, β 94.7, γ 92.0
Rb 0.651 0.875 0.476
Rb 0.574 0.766 0.233
Rb 0.158 0.260 0.192
Rb 0.580 0.870 0.018
Rb 0.152 0.377 0.976
Rb 0.074 0.270 0.733
Rb 0.658 0.763 0.692
Rb 0.078 0.371 0.518
Ca 0.119 0.579 0.357
Ca 0.615 0.320 0.355
Ca 0.109 0.061 0.353
Ca 0.619 0.083 0.857
Ca 0.115 0.823 0.855
Ca 0.610 0.564 0.853
Sn 0.675 0.430 0.090
Sn 0.049 0.710 0.123
Sn 0.174 0.932 0.590
Sn 0.549 0.212 0.623
H 0.673 0.378 0.168
H 0.285 0.139 0.066
H 0.047 0.748 0.044
H 0.411 0.510 0.302
H 0.196 0.062 0.062
H 0.854 0.242 0.070
H 0.830 0.551 0.414
H 0.863 0.898 0.138
H 0.979 0.785 0.299
H 0.937 0.297 0.305
H 0.818 0.130 0.408
H 0.399 0.089 0.296
H 0.292 0.343 0.404
H 0.248 0.856 0.411
H 0.173 0.881 0.668
H 0.785 0.641 0.567
H 0.546 0.249 0.543
H 0.911 0.014 0.802
H 0.696 0.564 0.563
H 0.353 0.743 0.571
H 0.330 0.054 0.914
H 0.362 0.400 0.638
H 0.479 0.288 0.799
H 0.438 0.800 0.805
H 0.318 0.633 0.907
H 0.899 0.593 0.796
H 0.793 0.846 0.904
H 0.748 0.359 0.911
Rb has 5 to 9 H at 2.71–3.31 Å; Ca has 6 H at 2.23–2.37 Å; Sn has 2 H at 1.79–1.81 Å; H–H contacts of 0.75 Å.

The lowest states of the two searches for Rb5Ca3Sn3H17, in the potential:
group  atoms  Å³/atom  meV/atom
P1        56    19.33       0.0
P1        56    19.27       0.1
P1        56    19.13       0.6
P1        56    19.82       2.0
P1        56    19.23       2.0
P1        56    19.37       2.1
P1        56    18.99       3.1
P1        56    19.00       4.2
P1        56    18.99       4.3
P1        56    19.08       5.1
P1        56    18.86       5.6
P1        56    18.92       5.6

The lowest of them:
P1; a 8.530, b 11.220, c 12.229, α 102.7, β 107.6, γ 91.9
Rb 0.334 0.349 0.839
Rb 0.514 0.785 0.635
Rb 0.759 0.277 0.512
Rb 0.912 0.245 0.083
Rb 0.167 0.007 0.497
Rb 0.955 0.584 0.929
Rb 0.090 0.726 0.701
Rb 0.961 0.044 0.753
Rb 0.138 0.318 0.391
Rb 0.008 0.731 0.233
Ca 0.434 0.002 0.910
Ca 0.429 0.720 0.998
Ca 0.469 0.256 0.172
Ca 0.714 0.996 0.215
Ca 0.195 0.985 0.116
Ca 0.788 0.886 0.944
Sn 0.331 0.537 0.171
Sn 0.501 0.510 0.409
Sn 0.443 0.798 0.279
Sn 0.649 0.515 0.117
Sn 0.822 0.547 0.372
Sn 0.766 0.807 0.446
H 0.725 0.200 0.281
H 0.612 0.348 0.072
H 0.508 0.802 0.866
H 0.268 0.871 0.957
H 0.233 0.192 0.196
H 0.258 0.954 0.718
H 0.456 0.048 0.128
H 0.687 0.818 0.086
H 0.691 0.045 0.045
H 0.482 0.339 0.370
H 0.239 0.581 0.856
H 0.333 0.181 0.967
H 0.443 0.078 0.391
H 0.553 0.047 0.579
H 0.313 0.526 0.615
H 0.460 0.327 0.590
H 0.726 0.278 0.817
H 0.609 0.505 0.800
H 0.422 0.142 0.386
H 0.289 0.527 0.670
H 0.556 0.055 0.642
H 0.452 0.269 0.609
H 0.607 0.509 0.739
H 0.702 0.213 0.816
H 0.331 0.822 0.385
H 0.853 0.885 0.357
H 0.642 0.011 0.819
H 0.930 0.487 0.687
H 0.078 0.228 0.616
H 0.852 0.517 0.669
H 0.824 0.756 0.786
H 0.013 0.816 0.050
H 0.006 0.021 0.247
H 0.993 0.031 0.974
Rb has 4 to 9 H at 2.63–3.38 Å; Ca has 4 to 7 H at 2.21–2.57 Å; Sn has 1 bonded H or none, the nearest at 1.80 Å; H–H contacts of 0.75 Å.

The lowest states of the two searches for Rb7Ca3Sn3H19, in the potential:
group  atoms  Å³/atom  meV/atom
P1        64    20.56       0.0
P1        64    19.73       0.7
P1        64    19.79       2.0
P1        64    19.77       2.5
P1        64    20.11       3.1
P1        64    20.64       3.2
P1        64    20.52      14.7
P1        64    21.18      15.1
P1        64    20.21      15.5
P1        64    20.98      15.5
P1        64    20.97      15.6
P1        64    20.99      15.6

The lowest of them:
P1; a 7.973, b 10.166, c 16.908, α 86.2, β 85.9, γ 74.5
Rb 0.797 0.003 0.309
Rb 0.254 0.566 0.482
Rb 0.981 0.163 0.857
Rb 0.411 0.287 0.843
Rb 0.127 0.674 0.948
Rb 0.235 0.992 0.081
Rb 0.688 0.553 0.078
Rb 0.036 0.256 0.237
Rb 0.829 0.552 0.626
Rb 0.292 0.776 0.691
Rb 0.742 0.595 0.387
Rb 0.079 0.647 0.228
Rb 0.512 0.374 0.290
Rb 0.738 0.929 0.697
Ca 0.650 0.235 0.508
Ca 0.031 0.937 0.506
Ca 0.105 0.244 0.446
Ca 0.490 0.956 0.497
Ca 0.179 0.182 0.641
Ca 0.293 0.851 0.340
Sn 0.726 0.905 0.088
Sn 0.753 0.183 0.080
Sn 0.377 0.316 0.078
Sn 0.730 0.930 0.915
Sn 0.391 0.909 0.883
Sn 0.587 0.625 0.857
H 0.755 0.258 0.711
H 0.065 0.576 0.774
H 0.039 0.037 0.699
H 0.134 0.319 0.743
H 0.324 0.461 0.670
H 0.410 0.110 0.281
H 0.378 0.464 0.133
H 0.643 0.668 0.756
H 0.964 0.823 0.085
H 0.738 0.206 0.188
H 0.383 0.419 0.988
H 0.679 0.115 0.910
H 0.391 0.980 0.781
H 0.407 0.567 0.822
H 0.705 0.323 0.729
H 0.007 0.644 0.785
H 0.403 0.470 0.646
H 0.994 0.435 0.916
H 0.130 0.414 0.357
H 0.438 0.113 0.238
H 0.604 0.456 0.525
H 0.923 0.170 0.547
H 0.111 0.361 0.553
H 0.551 0.881 0.371
H 0.147 0.925 0.232
H 0.581 0.801 0.593
H 0.022 0.761 0.594
H 0.309 0.822 0.474
H 0.392 0.632 0.324
H 0.130 0.049 0.389
H 0.484 0.135 0.605
H 0.222 0.058 0.536
H 0.036 0.799 0.395
H 0.054 0.400 0.948
H 0.811 0.509 0.228
H 0.816 0.276 0.394
H 0.746 0.010 0.485
H 0.429 0.193 0.436
Rb has 2 to 10 H at 2.63–3.28 Å; Ca has 5 to 7 H at 2.18–2.50 Å; Sn has 1 or 2 H at 1.78–1.85 Å; H–H contacts of 0.75 Å.
